# The study of a defect for F1-1: Y3Ga5B8O24

Its self-consistent runs, the preliminary ones and those for corrections included. Energies and band edges depend on the cutoff and k-points, and different programs and functionals share no zero. A gap that is reported also takes in k-points off these meshes
| Program | Functional | Cutoff (eV) | Cell | Å³/atom | k-points | Energy (eV) | Band edges on its mesh (eV) | Pressure (GPa) | Largest force (eV/Å) |
| --- | --- | --- | --- | --- | --- | --- | --- | --- | --- |
| Our DFT code | r2scan+rvv10 | 500 | Y3Ga5B8O24 | 9.689 | 16 | −45457.56955 | 6.8926 12.0038 | −0.294 | 0.1043 |
| Our DFT code | r2scan+rvv10 | 500 | Y3Ga5B8O24 | 9.667 | 16 | −45457.57289 | 6.9215 12.0773 | 0.001 | 0.0012 |
| Our DFT code | r2scan+rvv10 | 500 | Y3Ga5B8O24 | 9.667 | 50 | −45457.57295 | 6.9688 12.0773 | 0.001 | 0.0012 |
| Our DFT code | r2scan (the frozen core as stored) | 500 | Y3Ga5B8O24 | 9.667 | 16 | −45474.91406 | 6.9293 12.1171 | 1.142 | 0.0646 |
| Our DFT code | r2scan (the frozen core as stored) | 500 | Y3Ga5B8O24 | 9.667 | 50 | −45474.91411 | 6.9764 12.1171 | 1.142 | 0.0646 |
| Our DFT code | r2scan (the frozen core as stored) | 500 | Y3Ga5B8O24 | 9.667 | 50 | −45474.91411 | 6.9764 12.1171 |  |  |
| Our DFT code | hse06 (the frozen core as stored) | 500 | Y3Ga5B8O24 | 9.667 | 10 | −45374.77962 | 6.0925 12.4545 |  |  |
| Our DFT code | r2scan (the frozen core as stored) | 500 | Y3Ga5B8O24 | 9.667 | 26 | −45474.91409 | 6.9764 12.1171 | 1.142 | 0.0646 |
| VASP | r2scan | 420 | Y3Ga5B8O24 | 9.667 | 26 | −429.15456 |  | −1.055 | 0.0722 |
| VASP | r2scan+rvv10 | 420 | Y3Ga5B8O24 | 9.667 | 26 | −422.27168 |  | −2.301 | 0.0777 |
| Our DFT code | r2scan | 500 | Y3Ga5B8O24 | 9.667 | 16 | −45474.85726 | 6.9333 12.1215 | 1.248 | 0.0532 |
| Our DFT code | r2scan | 500 | Y3Ga5B8O24 | 9.667 | 50 | −45474.85732 | 6.9805 12.1215 | 1.248 | 0.0532 |
| Our DFT code | r2scan | 500 | Y3Ga5B8O24 | 9.667 | 16 | −45474.85726 | 6.9333 12.1215 |  |  |
| VASP | r2scan+rvv10 | 420 | B12 | 7.224 | 32 | −87.84934 |  | 0.041 | 0.0627 |
| VASP | r2scan+rvv10 | 420 | Ga4 | 19.199 | 120 | −44.13545 |  | −1.199 | 0.0065 |
| VASP | r2scan+rvv10 | 420 | Lu2 | 28.982 | 95 | −74.58162 |  | −0.490 | 0.0000 |
| VASP | r2scan+rvv10 | 420 | Y2 | 33.466 | 80 | −40.07791 |  | −0.453 | 0.0000 |
| Our DFT code | r2scan+rvv10 (spin) | 500 | Ga2B2O6 | 8.589 | 17 | −11308.94390 | 7.2781 12.2549 | −1.850 | 0.0287 |
| Our DFT code | r2scan+rvv10 | 500 | Ga2B2O6 | 8.505 | 16 | −11308.94966 | 7.4220 12.5283 | 0.029 | 0.0021 |
| Our DFT code | r2scan+rvv10 | 500 | Ga2B2O6 | 8.505 | 55 | −11308.94968 | 7.4220 12.5283 | 0.029 | 0.0021 |
| Our DFT code | r2scan+rvv10 (spin) | 500 | Y6B6O18 | 10.917 | 12 | −34372.59845 | 7.3486 13.1788 | −1.405 | 0.0497 |
| Our DFT code | r2scan+rvv10 | 500 | Y6B6O18 | 10.817 | 8 | −34372.61175 | 7.4574 13.3584 | 0.100 | 0.0375 |
| Our DFT code | r2scan+rvv10 | 500 | Y6B6O18 | 10.817 | 34 | −34372.61176 | 7.4574 13.3517 | 0.100 | 0.0374 |
| Our DFT code | r2scan+rvv10 (spin) | 500 | Ga4O6 | 10.505 | 33 | −18571.70011 | 7.6781 10.6614 | −1.613 | 0.0709 |
| Our DFT code | r2scan+rvv10 | 500 | Ga4O6 | 10.412 | 23 | −18571.70511 | 7.8055 10.8623 | 0.133 | 0.0241 |
| Our DFT code | r2scan+rvv10 | 500 | Ga4O6 | 10.412 | 112 | −18571.70593 | 7.7972 10.8622 | 0.139 | 0.0243 |
| Our DFT code | r2scan+rvv10 (spin) | 500 | Lu12B20O48 | 9.002 | 8 | −207427.07986 | 10.2258 16.0854 | −0.419 | 0.2210 |
| Our DFT code | r2scan+rvv10 | 500 | Lu12B20O48 | 8.969 | 8 | −207427.10918 | 10.3268 16.1523 | −0.007 | 0.0107 |
| Our DFT code | r2scan+rvv10 | 500 | Lu12B20O48 | 8.969 | 20 | −207427.10915 | 10.3296 16.1523 | −0.007 | 0.0107 |

Its other runs
| Program | Run | Functional | Cutoff or basis | Atoms | k-mesh | Charge | Energy (eV) | Levels round the gap (eV) |
| --- | --- | --- | --- | --- | --- | --- | --- | --- |
| VASP | supercell | pbesol | 420 eV | 80 | one point |  | −641.89457 | 1.908 2.008 6.720 7.401 |
| VASP | supercell | pbesol | 420 eV | 80 | one point |  | −639.80462 | 1.865 1.981 6.659 7.323 |
| VASP | supercell | pbesol | 420 eV | 80 | one point |  | −639.76930 | 1.867 1.964 6.629 7.310 |
| VASP | supercell | pbesol | 420 eV | 80 | one point |  | −639.89782 | 1.873 1.964 6.656 7.338 |
| VASP | supercell | pbesol | 420 eV | 80 | one point | +2 | −643.69425 | 1.739 1.808 1.850 6.684 |
| VASP | supercell | pbesol | 420 eV | 80 | one point | +2 | −643.69405 | 1.739 1.808 1.850 6.688 |
| VASP | supercell | pbesol | 420 eV | 80 | one point | +2 | −643.69425 | 1.739 1.809 1.850 6.685 |
| VASP | supercell | pbesol | 420 eV | 80 | one point | -2 | −627.04926 | 1.999 6.096 6.636 7.454 |
| VASP | supercell | pbesol | 420 eV | 80 | one point | -2 | −627.33073 | 2.096 5.590 6.953 7.435 |
| VASP | supercell | pbesol | 420 eV | 80 | one point | -2 | −627.05017 | 2.005 6.085 6.622 7.456 |
| VASP | supercell | pbesol | 420 eV | 80 | one point | -2 | −627.33222 | 2.090 5.631 6.930 7.441 |
| VASP | supercell | pbesol | 420 eV | 80 | one point | -2 | −627.33246 | 2.092 5.646 6.927 7.434 |
| VASP | supercell | pbesol | 420 eV | 80 | one point | -1 | −633.36746 | 1.943 6.378 7.060 7.372; 1.879 1.957 6.514 7.212 |
| VASP | supercell | pbesol | 420 eV | 80 | one point | -1 | −633.38485 | 1.952 6.138 7.035 7.401; 1.900 1.974 6.411 7.148 |
| VASP | supercell | pbesol | 420 eV | 80 | one point | -1 | −633.36447 | 1.946 6.377 7.057 7.376; 1.883 1.960 6.513 7.209 |
| VASP | supercell | pbesol | 420 eV | 80 | one point | +1 | −641.84514 | 1.825 1.853 6.663 7.341; 1.802 1.871 1.934 6.671 |
| VASP | supercell | pbesol | 420 eV | 80 | one point | +1 | −641.84493 | 1.827 1.856 6.671 7.344; 1.802 1.872 1.938 6.679 |
| VASP | supercell | r2scan+rvv10 | 420 eV | 80 | one point |  | −844.54046 | 2.310 2.397 7.928 8.601 |
| VASP | supercell | r2scan+rvv10 | 420 eV | 80 | one point |  | −861.72416 | 2.278 2.346 7.873 8.544 |
| VASP | supercell | r2scan+rvv10 | 420 eV | 80 | one point | -2 | −847.46688 | 2.500 6.191 8.111 8.534 |
| VASP | supercell | r2scan+rvv10 | 420 eV | 80 | one point | -1 | −854.25737 | 2.377 6.701 8.202 8.550; 2.345 2.419 7.476 8.312 |
| VASP | neutral supercell distorted for a carrier | pbesol | 420 eV | 80 | one point |  | −639.14724 | 2.257 2.962 6.673 7.274 |
| VASP | neutral supercell distorted for a carrier | pbesol | 420 eV | 80 | one point |  | −639.10351 | 2.281 3.005 6.676 7.274 |
| VASP | neutral supercell distorted for a carrier | r2scan+rvv10 | 420 eV | 80 | one point |  | −860.90498 | 2.746 3.458 7.885 8.430 |
| VASP | supercell | pbesol | 420 eV | 80 | one point |  | −639.89562 | 1.875 1.960 6.657 7.338 |
| VASP | supercell | pbesol | 420 eV | 80 | one point |  | −641.89356 | 1.908 2.011 6.723 7.399 |
